# A search for the whole electrode reaction for S10: In3Ag3N4O16

Its self-consistent runs, the preliminary ones and those for corrections included. Energies and band edges depend on the cutoff and k-points, and different programs and functionals share no zero
| Program | Functional | Cutoff (eV) | Cell | Å³/atom | k-points | Energy (eV) | Pressure (GPa) | Largest force (eV/Å) |
| --- | --- | --- | --- | --- | --- | --- | --- | --- |
| VASP | r2scan+rvv10 (spin) | 500 | In16O24 | 13.093 | 4 | −570.43758 |  | 0.0326 |
| VASP | r2scan+rvv10 | 600 | In16O24 | 13.003 | 3 | −570.41631 | 0.024 | 0.0049 |
| VASP | r2scan+rvv10 | 600 | In16O24 | 13.003 | 8 | −570.43170 | 0.065 | 0.0064 |
| VASP | r2scan+rvv10 (spin) | 500 | Ag8N8O24 | 13.100 | 6 | −373.24293 |  | 0.2237 |
| VASP | r2scan+rvv10 | 600 | Ag8N8O24 | 12.211 | 5 | −373.83251 | −0.008 | 0.0075 |
| VASP | r2scan+rvv10 | 600 | Ag8N8O24 | 12.211 | 16 | −373.83297 | −0.107 | 0.0080 |
| VASP | r2scan+rvv10 (spin) | 500 | In1N5O14 | 13.765 | 6 | −156.62825 |  | 0.7250 |
| VASP | r2scan+rvv10 | 600 | In1N5O14 | 12.179 | 6 | −156.93611 | −0.081 | 0.0377 |
| VASP | r2scan+rvv10 | 600 | In1N5O14 | 12.186 | 6 | −156.93715 | 0.017 | 0.0090 |
| VASP | r2scan+rvv10 | 600 | In1N5O14 | 12.186 | 18 | −156.93762 | −0.171 | 0.0089 |
| VASP | r2scan+rvv10 (spin) | 500 | Li16Ag10 | 16.644 | 4 | −255.78472 |  | 0.0268 |
| VASP | r2scan+rvv10 | 600 | Li16Ag10 | 16.288 | 4 | −256.07207 | 0.005 | 0.0150 |
| VASP | r2scan+rvv10 (spin) | 500 | Li16Ag10 | 16.288 | 8 | −255.66946 |  | 0.0608 |
| VASP | r2scan+rvv10 | 500 | Li16Ag10 | 16.288 | 8 | −255.66945 |  | 0.0631 |
| VASP | r2scan+rvv10 | 600 | Li16Ag10 | 16.288 | 10 | −255.95654 | 0.003 | 0.0563 |
| VASP | r2scan+rvv10 (spin) | 500 | Li26In6 | 18.285 | 3 | −246.64156 |  | 0.0926 |
| VASP | r2scan+rvv10 | 600 | Li26In6 | 18.186 | 3 | −246.94818 | 0.023 | 0.0075 |
| VASP | r2scan+rvv10 | 600 | Li26In6 | 18.186 | 10 | −246.63064 | −0.139 | 0.0347 |
| VASP | r2scan+rvv10 (spin) | 500 | Li6N2 | 8.394 | 12 | −45.98804 |  | 0.0185 |
| VASP | r2scan+rvv10 | 600 | Li6N2 | 8.404 | 10 | −46.01380 | 0.009 | 0.0023 |
| VASP | r2scan+rvv10 | 600 | Li6N2 | 8.404 | 36 | −46.01555 | 0.013 | 0.0033 |
| VASP | r2scan+rvv10 (spin) | 500 | Li2O1 | 7.961 | 16 | −19.90133 |  | 0.0000 |
| VASP | r2scan+rvv10 | 600 | Li2O1 | 7.968 | 10 | −19.90801 | 0.002 | 0.0000 |
| VASP | r2scan+rvv10 | 600 | Li2O1 | 7.968 | 35 | −19.90823 | 0.003 | 0.0000 |
| VASP | r2scan+rvv10 (spin) | 500 | Li2In1Ag1 | 17.527 | 8 | −50.30446 |  | 0.0000 |
| VASP | r2scan+rvv10 | 600 | Li2In1Ag1 | 17.348 | 10 | −50.28167 | −0.010 | 0.0000 |
| VASP | r2scan+rvv10 | 600 | Li2In1Ag1 | 17.348 | 72 | −50.32106 | −0.394 | 0.0000 |
